# Phonons of K2PtF6 in DFT: K8MnZn2Co2Cu2PtF24

Calculated with VASP (r²SCAN+rVV10) and phonopy.

## The displacements

| Run | Atom | Displacement (Å) | Energy above the undisplaced cell (meV) | Restoring force over displacement (eV/Å²) | Electronic steps |
| --- | --- | --- | --- | --- | --- |
| 1 | F 1 | −0.0158 0.0091 0.0083 | 0.85 | 3.626 | 9 |
| 2 | F 1 | −0.0158 −0.0091 −0.0083 | 4.32 | 20.256 | 9 |
| 3 | K 55 | −0.0158 −0.0091 −0.0083 | 0.58 | 2.433 | 9 |
| 4 | Pt 73 | −0.0158 −0.0091 −0.0083 | 11.28 | 56.029 | 9 |
| 5 | F 1 | 0.0158 −0.0091 −0.0083 | 0.83 | 3.530 | 9 |
| 6 | F 1 | 0.0158 0.0091 0.0083 | 4.47 | 22.434 | 9 |
| 7 | K 55 | 0.0158 0.0091 0.0083 | 0.64 | 2.388 | 9 |
| 8 | Pt 73 | 0.0158 0.0091 0.0083 | 11.28 | 56.031 | 9 |

## The run that the report quotes

```
DAV:   3    -0.953323817014E+03    0.12006E-02   -0.78689E-02  1328   0.101E+00    0.242E+00
DAV:   4    -0.953323292074E+03    0.52494E-03   -0.26861E-02  1224   0.415E-01    0.649E-01
DAV:   5    -0.953323724235E+03   -0.43216E-03   -0.28419E-03  1416   0.210E-01    0.872E-01
DAV:   6    -0.953323845826E+03   -0.12159E-03   -0.32698E-04  1432   0.809E-02    0.573E-01
DAV:   7    -0.953323917031E+03   -0.71205E-04   -0.36976E-04  1112   0.477E-02    0.908E-02
DAV:   8    -0.953323920239E+03   -0.32078E-05   -0.17428E-05   928   0.200E-02    0.773E-02
DAV:   9    -0.953323920086E+03    0.15329E-06   -0.21992E-06   600   0.815E-03
   1 F= -.95332392E+03 E0= -.95332392E+03  d E =-.105836E-20
```

```
  FREE ENERGIE OF THE ION-ELECTRON SYSTEM (eV)
  ---------------------------------------------------
  free  energy   TOTEN  =      -953.32392009 eV

  energy  without entropy=     -953.32392009  energy(sigma->0) =     -953.32392009
 POSITION                                       TOTAL-FORCE (eV/Angst)
 -----------------------------------------------------------------------------------
     -7.14370     -0.82251     -1.03819        -0.000303     -0.002180     -0.000461
     -7.14370      9.08321     -1.03819         0.003064      0.001359      0.004671
    -15.72230      4.13035     -1.03819         0.002659     -0.002217      0.005315
    -10.00323      4.13035      3.46461         0.269614      0.155662      0.182735
    -10.00323      4.13035     -5.54099         0.006133      0.003541      0.006500
    -10.00323      4.13035     -1.03819         0.002308      0.001332      0.003426
    -12.86276     -0.82251     -1.03819        -0.000590      0.003411      0.005315
    -12.86276      9.08321     -1.03819        -0.002039      0.000828     -0.000461
     -4.28416      4.13035     -1.03819         0.002709      0.001974      0.004671
    -10.01351     -0.82251     -1.03819        -0.003667      0.001153      0.003226
    -10.01351      9.08321     -1.03819        -0.001843      0.000669      0.003236
     -1.43491      4.13035     -1.03819        -0.002005     -0.000019      0.005935
     -4.29444     -0.82251     -1.03819        -0.009628      0.003048      0.005766
     -4.29445      9.08321     -1.03819        -0.002389      0.002400      0.003923
    -12.87305      4.13035     -1.03819        -0.003774     -0.000127      0.003248
     -7.15398      4.13035      3.46461         0.091071      0.019777      0.009475
     -7.15398      4.13035     -5.54099        -0.000854      0.004686     -0.002802
     -7.15398      4.13035     -1.03819         0.000296      0.000144      0.002688
     -8.57860      6.59788     -5.54099         0.003631     -0.003083     -0.002802
     -8.57860      6.59788     -1.03819         0.000273      0.000184      0.002688
     -8.57860      6.59788      3.46461         0.062663      0.068982      0.009475
    -11.43814     11.55073     -1.03819        -0.002175     -0.009862      0.005766
     -2.85954      6.59788     -1.03819         0.000884     -0.003269      0.003923
    -11.43814      1.64502     -1.03819        -0.001997     -0.003205      0.003248
     -5.71907     11.55073     -1.03819        -0.001019     -0.001727      0.005935
    -14.29767      6.59788     -1.03819        -0.000835     -0.003752      0.003226
     -5.71907      1.64502     -1.03819        -0.000342     -0.001930      0.003236
     -7.15397      5.77536     -7.96742         0.299096      0.172683      0.203621
     -7.15397      5.77536     -3.46461        -0.001966     -0.001135     -0.006199
     -7.15397      5.77536      1.03819        -0.001494     -0.000863     -0.000327
    -10.01351     10.72822     -3.46461        -0.005186     -0.003345     -0.005445
     -1.43491      5.77536     -3.46461        -0.004307     -0.002553     -0.004601
    -10.01351      0.82251     -3.46461        -0.000269     -0.001823     -0.002673
     -4.29444     10.72822     -3.46461        -0.004364     -0.002454     -0.004601
    -12.87304      5.77536     -3.46461        -0.001713      0.000679     -0.002673
     -4.29444      0.82251     -3.46461        -0.005490     -0.002819     -0.005445
    -12.86276     10.72822     -3.46461        -0.005945     -0.002837     -0.004170
     -4.28416      5.77536     -3.46461         0.000470     -0.001377     -0.004009
    -12.86276      0.82251     -3.46461         0.000864     -0.001198     -0.000997
     -7.14369     10.72822     -3.46461         0.000994      0.000051     -0.001637
    -15.72229      5.77536     -3.46461         0.004808     -0.000369     -0.003945
     -7.14369      0.82251     -3.46461         0.001277     -0.002508     -0.004059
    -10.00322      5.77536     -7.96742         0.097693      0.016558      0.004281
    -10.00322      5.77536     -3.46461         0.004354     -0.002288     -0.006866
    -10.00322      5.77536      1.03819         0.006584      0.000359     -0.009498
     -5.71906     -1.64502     -3.46461        -0.005429     -0.003730     -0.004170
     -5.71906      8.26070     -3.46461        -0.000958      0.001096     -0.004009
    -14.29766      3.30784     -3.46461        -0.000605      0.001347     -0.000997
     -8.57860      3.30784      1.03819         0.003603      0.005523     -0.009498
     -8.57860      3.30784     -7.96742         0.063186      0.076326      0.004281
     -8.57860      3.30784     -3.46461         0.000195      0.004915     -0.006866
    -11.43813     -1.64502     -3.46461         0.002084      0.004348     -0.003945
    -11.43813      8.26070     -3.46461        -0.001533      0.002359     -0.004059
     -2.85953      3.30784     -3.46461         0.000541      0.000835     -0.001637
     -8.57860     -1.65095     -3.23149        -0.008168      0.015036     -0.002284
     -8.57860      8.25476     -3.23149         0.000617      0.002502     -0.004054
     -8.57860      8.25476      1.27131        -0.001497      0.002084     -0.008346
    -11.43814      3.30191      1.27131         0.007157      0.004132      0.004788
     -2.85954      8.25476     -3.23149         0.010458      0.006038     -0.017763
    -11.43814      3.30191     -3.23149        -0.000857     -0.000495     -0.006463
     -5.71907      3.30191      1.27131         0.001056     -0.002339     -0.008346
    -14.29767      8.25476     -3.23149         0.008938     -0.014592     -0.002284
     -5.71907      3.30191     -3.23149         0.002475     -0.000716     -0.004054
     -5.71906      6.60381     -5.77412         0.009555      0.005517      0.016205
     -5.71906      6.60381     -1.27131         0.001128      0.000651      0.005101
    -14.29766      1.65095     -1.27131         0.013752      0.007940     -0.007729
     -8.57860     11.55667     -1.27131        -0.008219      0.011568      0.008028
     -8.57860      1.65095     -5.77412        -0.001576     -0.000638      0.003551
     -8.57860      1.65095     -1.27131         0.000651     -0.000028      0.007542
    -11.43813      6.60381     -5.77412        -0.001340     -0.001046      0.003551
    -11.43813      6.60381     -1.27131         0.000301      0.000577      0.007542
     -2.85953      1.65095     -1.27131         0.005909     -0.012902      0.008028
     -8.56283     -4.94375     -4.49453        -0.906870     -0.523582     -0.404338
     -8.57860      4.95286     -4.50280        -0.007906     -0.004564      0.008904
     -8.57860      4.95286     -0.00000        -0.007890     -0.004556      0.007828
    -11.43813     -0.00000      0.00000         0.009653      0.000216     -0.000137
     -2.85953      4.95286     -4.50280         0.004400      0.007376     -0.000201
     -2.85953      4.95286     -0.00000        -0.002089     -0.000607     -0.002846
     -5.71907     -0.00000     -0.00000         0.008587      0.000122     -0.000201
     -5.71907      9.90572      0.00000        -0.001570     -0.001505     -0.002846
     -5.71907      0.00000     -4.50280         0.005013      0.008252     -0.000137
 -----------------------------------------------------------------------------------
    total drift:                                0.000266      0.000228      0.000737
```

## Frequencies at the wave vectors that the supercell holds, in THz

(0.000, −0.333, −0.333): 1.45 2.26 2.26 2.54 3.00 3.00 3.54 3.87 3.87 4.04 4.04 4.94 6.18 6.18 6.97 7.11 7.36 7.36 8.18 8.61 8.61 16.66 17.30 17.30 17.91 18.16 18.16

(−0.333, −0.333, 0.000): 1.73 1.88 2.37 2.89 3.19 3.24 3.56 3.65 3.65 4.11 4.36 4.52 5.80 6.17 6.64 7.00 7.28 7.84 8.11 8.60 8.90 17.03 17.22 17.31 17.69 17.86 18.00

Further known sources of error: the electrons' incomplete convergence; the phonons' missing dipole–dipole term.
